# Thermoelectric transport: Ba12Mg7Be2As6Cl24, polymorph F3

The nominal charges in Ba12Mg7Be2As6Cl24 are Ba +2, Mg +2, Be +2, As -3 and Cl -1.

Seebeck coefficient from the bands alone at 300 K, by net doping, for F3-1 with a gap of 3.38 eV, in μV/K (VASP, r²SCAN without spin–orbit coupling; BoltzTraP2; ± is the largest change with a tenth of the k-points left out)
| State | Carriers | 10¹⁸ per cm³ | 10¹⁹ | 10²⁰ | 10¹⁹, with the rate following the density of states |
| --- | --- | --- | --- | --- | --- |
| F3-1 | holes | +479 | +281 ± 1 | +93 | +267 |
| F3-1 | electrons | −549 | −350 ± 1 | −150 | −339 |

No power factor or zT
Neither is given for holes and electrons, since their scattering wasn't calculated.
